# Phonons of TiO2 in DFT: CaTi2V4O15

Calculated with VASP (r²SCAN+rVV10) and phonopy.

## The displacements

| Run | Atom | Displacement (Å) | Energy above the undisplaced cell (meV) | Restoring force over displacement (eV/Å²) | Electronic steps |
| --- | --- | --- | --- | --- | --- |
| 1 | O 1 | −0.0171 −0.0104 0.0000 | 2.94 | 17.434 | 12 |
| 2 | O 1 | −0.0171 0.0104 0.0000 | 1.37 | 9.102 | 12 |
| 3 | O 1 | 0.0000 0.0098 −0.0174 | 2.06 | 12.515 | 12 |
| 4 | Ti 65 | −0.0171 −0.0104 0.0000 | 3.64 | 18.952 | 12 |
| 5 | Ti 65 | 0.0000 0.0098 −0.0174 | 3.71 | 20.231 | 12 |
| 6 | O 1 | 0.0171 0.0104 0.0000 | 3.63 | 17.919 | 12 |
| 7 | O 1 | 0.0171 −0.0104 0.0000 | 1.74 | 8.990 | 12 |
| 8 | O 1 | 0.0000 −0.0098 0.0174 | 2.39 | 12.255 | 12 |
| 9 | Ti 65 | 0.0171 0.0104 0.0000 | 3.62 | 19.959 | 12 |
| 10 | Ti 65 | 0.0000 −0.0098 0.0174 | 3.83 | 20.073 | 12 |

## The run that the report quotes

```
DAV:   6    -0.117149892612E+04   -0.27278E-02   -0.29692E-02  1704   0.630E-01    0.155E-01
DAV:   7    -0.117149909653E+04   -0.17040E-03   -0.39054E-03  1808   0.286E-01    0.150E-01
DAV:   8    -0.117149885793E+04    0.23860E-03   -0.71164E-04  1584   0.117E-01    0.942E-02
DAV:   9    -0.117149874982E+04    0.10811E-03   -0.41786E-04  1632   0.634E-02    0.358E-02
DAV:  10    -0.117149872471E+04    0.25112E-04   -0.10752E-04  1424   0.398E-02    0.110E-02
DAV:  11    -0.117149872251E+04    0.21997E-05   -0.54967E-05  1328   0.264E-02    0.595E-03
DAV:  12    -0.117149872359E+04   -0.10793E-05   -0.77236E-06   816   0.200E-02
   1 F= -.11714987E+04 E0= -.11714987E+04  d E =-.680077E-22
```

```
  FREE ENERGIE OF THE ION-ELECTRON SYSTEM (eV)
  ---------------------------------------------------
  free  energy   TOTEN  =     -1171.49872359 eV

  energy  without entropy=    -1171.49872359  energy(sigma->0) =    -1171.49872359
 POSITION                                       TOTAL-FORCE (eV/Angst)
 -----------------------------------------------------------------------------------
    -10.29690      0.64600     -4.49078        -0.011256      0.002970      0.002378
    -14.83146      0.64600     -4.49078         0.004625      0.003280      0.000952
    -10.29690      6.14316     -4.49078        -0.012633     -0.008718     -0.005768
     -5.76234      0.64600     -4.49078        -0.017528     -0.007554     -0.013354
    -10.29690      0.64600     -9.37608        -0.015022     -0.007570     -0.014626
     -5.76234      6.14316     -9.37608        -0.016047     -0.007103     -0.016795
    -10.29690      6.14316     -9.37608        -0.019845      0.044467     -0.058983
    -14.83146      6.14316     -9.37608        -0.024841     -0.004843     -0.018660
    -12.56418      2.10258     -0.39452        -0.008226      0.013460     -0.013536
     -8.02962     -3.39458     -0.39452        -0.012247      0.004140      0.010998
     -3.49506      2.10258     -0.39452        -0.009918     -0.007133      0.011842
     -8.02962      2.10258     -0.39452        -0.008064      0.014228     -0.011964
    -12.56418      2.10258     -5.27981        -0.017271      0.000425      0.032005
     -8.02962      7.59974     -5.27981        -0.013613      0.005678      0.017246
     -3.49506      2.10258     -5.27981        -0.018876      0.008859      0.017971
     -8.02962      2.10258     -5.27981        -0.028743      0.003045      0.035943
    -10.10861      2.10258     -2.04813         0.067514      0.088407     -0.068735
    -14.64316      2.10258     -2.04813         0.028676      0.005935     -0.029719
    -10.10861     -3.39458     -2.04813         0.016874      0.005390     -0.016489
     -5.57405      2.10258     -2.04813         0.009743     -0.004201     -0.019022
    -10.10861      2.10258     -6.93343         0.011558      0.001936     -0.005726
    -14.64316      2.10258     -6.93343         0.014908      0.004998     -0.007410
    -10.10861      7.59974     -6.93343         0.011089      0.012608      0.005240
     -5.57405      2.10258     -6.93343         0.009407      0.006556     -0.005530
    -12.37589      0.64600     -2.83716         0.006910     -0.018344     -0.024409
     -7.84133      6.14316     -2.83716         0.015471     -0.007603      0.011896
     -3.30677      0.64600     -2.83716         0.017198     -0.011672      0.011628
     -7.84133      0.64600     -2.83716        -0.005681      0.006158      0.002474
     -3.30677      6.14316     -7.72246         0.020385     -0.008354      0.020221
     -7.84133      6.14316     -7.72246         0.036175     -0.016349      0.028518
    -12.37589      6.14316     -7.72246         0.006536      0.002761      0.026633
     -7.84133      0.64600     -7.72246         0.016164     -0.005150      0.016958
    -10.29690      4.85116     -2.04813        -0.012829     -0.008065     -0.015862
     -5.76234     -0.64600     -2.04813        -0.015844      0.003646     -0.017709
    -10.29690     -0.64600     -2.04813        -0.032990      0.035325     -0.038104
    -14.83146     -0.64600     -2.04813        -0.027570      0.017764     -0.027384
    -10.29690      4.85116     -6.93343        -0.002362     -0.001776      0.010797
    -14.83146      4.85116     -6.93343        -0.015753      0.007464     -0.008138
    -10.29690     -0.64600     -6.93343        -0.017198      0.011234     -0.008862
     -5.76234      4.85116     -6.93343        -0.011744      0.005531     -0.008337
    -12.56418      3.39458     -2.83716        -0.008332     -0.027385      0.011472
     -8.02962     -2.10258     -2.83716        -0.011319     -0.004773      0.009359
     -3.49506      3.39458     -2.83716        -0.004242      0.002773     -0.004271
     -8.02962      3.39458     -2.83716        -0.029808     -0.018423      0.016794
    -12.56418      3.39458     -7.72246        -0.033824     -0.020664      0.032938
     -8.02962      8.89174     -7.72246        -0.009668      0.008991      0.019803
     -3.49506      3.39458     -7.72246        -0.016463     -0.001801      0.017212
     -8.02962      3.39458     -7.72246        -0.015690     -0.008818      0.017425
    -10.10861      3.39458     -4.49078         0.010266     -0.015357      0.004107
    -14.64316      3.39458     -4.49078         0.019846     -0.018128     -0.004067
    -10.10861     -2.10258     -4.49078         0.004179      0.002730     -0.005163
     -5.57405      3.39458     -4.49078         0.011844     -0.002637     -0.012531
    -10.10861      3.39458     -9.37608         0.033083     -0.025696     -0.021188
    -14.64316      3.39458     -9.37608         0.004692     -0.007249     -0.005203
    -10.10861      8.89174     -9.37608         0.015969      0.006751     -0.030777
     -5.57405      3.39458     -9.37608         0.016923     -0.003823     -0.019335
     -3.30677     -0.64600     -0.39452         0.013494      0.005412      0.009659
     -7.84133     -0.64600     -0.39452         0.019105      0.002184      0.008554
    -12.37589     -0.64600     -0.39452        -0.012350     -0.018413     -0.011821
     -7.84133      4.85116     -0.39452         0.000120      0.000111      0.000304
    -12.37589      4.85116     -5.27981         0.015917      0.001042      0.023786
     -7.84133     -0.64600     -5.27981         0.016751      0.008051      0.018849
     -3.30677      4.85116     -5.27981         0.019002      0.014382      0.023586
     -7.84133      4.85116     -5.27981         0.016709      0.004459      0.019013
    -11.33639      0.97479     -1.23875        -0.032972     -0.173009      0.361938
    -15.87095      0.96498     -1.22132        -0.001385      0.001027      0.012261
     -2.26728      0.96498     -1.22132        -0.009123      0.020176      0.012194
     -6.80184      0.96498     -1.22132         0.004193      0.014974      0.019927
    -11.33639      0.96498     -6.10662        -0.001780      0.006595     -0.025866
     -6.80184      6.46214     -6.10662        -0.014690      0.009303     -0.023089
    -11.33639      6.46214     -6.10662         0.003664      0.009899     -0.023807
     -6.80184      0.96498     -6.10662         0.008844      0.001892     -0.010679
     -9.06911      1.78360     -3.66397         0.068819     -0.015465     -0.079772
    -13.60367      1.78360     -3.66397        -0.078101      0.037397     -0.049896
     -9.06911      7.28076     -3.66397        -0.002023     -0.009722     -0.002099
     -4.53456      1.78360     -3.66397        -0.000088     -0.005203      0.000321
     -9.06911      1.78360     -8.54927        -0.005580      0.000683     -0.008083
     -4.53456      7.28076     -8.54927         0.000817      0.005374     -0.005603
     -9.06911      7.28076     -8.54927        -0.082034     -0.078335     -0.043967
    -13.60367      7.28076     -8.54927         0.027259     -0.025532     -0.014954
    -11.33639      4.53218     -3.66397         0.002011      0.019179     -0.019702
     -6.80184     -0.96498     -3.66397        -0.000167     -0.010010     -0.002881
    -11.33639     -0.96498     -3.66397         0.022195     -0.075057     -0.016912
     -6.80184      4.53218     -3.66397         0.006518     -0.006199      0.002168
    -11.33639      4.53218     -8.54927         0.003512      0.067602     -0.096439
    -15.87095      4.53218     -8.54927         0.009286     -0.017243      0.001142
     -2.26728      4.53218     -8.54927         0.001660     -0.013140     -0.001430
     -6.80184      4.53218     -8.54927        -0.007792     -0.000413     -0.001242
     -9.06911      3.71356     -1.22132         0.042586      0.050185      0.049657
     -4.53456     -1.78360     -1.22132        -0.004897      0.011912      0.030096
     -9.06911     -1.78360     -1.22132        -0.009444      0.013588      0.028728
    -13.60367     -1.78360     -1.22132         0.053795      0.048979      0.049897
     -9.06911      3.71356     -6.10662        -0.004467      0.023806     -0.021876
    -13.60367      3.71356     -6.10662         0.005180      0.013556     -0.023769
     -9.06911     -1.78360     -6.10662         0.002519     -0.002357     -0.014719
     -4.53456      3.71356     -6.10662        -0.001648      0.000012     -0.008629
 -----------------------------------------------------------------------------------
    total drift:                                0.000598     -0.000704      0.000200
```

## Frequencies at the wave vectors that the supercell holds, in THz

(−0.250, 0.250, 0.500): 3.32 3.83 4.18 5.14 5.98 6.31 6.98 7.55 7.93 8.13 8.25 8.95 9.32 10.01 10.02 10.14 10.45 11.03 11.71 11.80 12.31 12.57 13.18 13.66 13.77 14.17 14.73 14.83 15.76 15.82 16.48 17.21 21.07 21.69 24.03 24.20

(0.500, 0.500, 0.000): 3.77 3.77 3.77 3.77 6.60 6.60 6.60 6.60 8.83 8.83 8.83 8.83 9.26 9.26 9.26 9.26 11.28 11.28 11.28 11.28 12.90 12.90 12.90 12.90 14.82 14.82 14.82 14.82 15.31 15.31 15.31 15.31 23.06 23.06 23.06 23.06

(0.000, 0.500, 0.000): 4.13 4.13 4.19 4.19 5.91 5.91 7.16 7.16 7.26 7.26 7.76 7.76 10.31 10.31 10.61 10.61 11.10 11.10 11.76 11.76 13.01 13.01 13.34 13.34 13.86 13.86 14.30 14.30 15.71 15.71 16.61 16.61 22.97 22.97 23.68 23.68

(0.500, 0.000, 0.000): 4.21 4.21 4.64 4.64 7.02 7.02 7.21 7.21 8.22 8.22 8.79 8.79 9.04 9.04 9.45 9.45 10.36 10.36 12.08 12.08 12.75 12.75 13.47 13.47 14.76 14.76 14.88 14.88 15.96 15.96 15.97 15.97 21.50 21.50 25.23 25.23

Further known sources of error: the phonons' missing dipole–dipole term.
